# A pull to the peak of the stress for S4: Y2V4Cu3O16

Its self-consistent runs, the preliminary ones and those for corrections included. Energies and band edges depend on the cutoff and k-points, and different programs and functionals share no zero. A gap that is reported also takes in k-points off these meshes
| Program | Functional | Cutoff (eV) | Cell | Å³/atom | k-points | Energy (eV) | Band edges on its mesh (eV) | Pressure (GPa) | Largest force (eV/Å) |
| --- | --- | --- | --- | --- | --- | --- | --- | --- | --- |
| Our DFT code | r2scan+rvv10 (spin) | 500 | Y2Cu3V4O16 | 11.597 | 22 | −48384.67876 | 8.2717 9.1776 | −0.190 | 0.1432 |
| Our DFT code | r2scan+rvv10 (spin) | 500 | Y2Cu3V4O16 | 11.581 | 42 | −48384.68369 | 8.3161 9.2142 | −0.000 | 0.0082 |
| Our DFT code | r2scan+rvv10 (spin) | 500 | Y2Cu3V4O16 | 11.581 | 100 | −48384.68368 | 8.3162 9.2134 | −0.000 | 0.0082 |
| Our DFT code | r2scan+rvv10 (spin) | 500 | Y2Cu3V4O16 | 11.581 | 82 | −48384.68370 | 8.3177 9.2134 | −0.000 | 0.0082 |
| Our DFT code | r2scan+rvv10 (spin) | 500 | Y2Cu3V4O16 | 11.631 | 62 | −48384.67054 | 8.2375 9.1457 | −0.500 | 0.0009 |
| Our DFT code | r2scan+rvv10 (spin) | 500 | Y2Cu3V4O16 | 11.748 | 62 | −48384.65383 | 8.0879 8.9715 | −1.696 | 0.0014 |
| Our DFT code | r2scan+rvv10 (spin) | 500 | Y2Cu3V4O16 | 11.748 | 62 | −48384.64787 | 8.0540 8.9793 | −1.898 | 0.0006 |
| Our DFT code | r2scan+rvv10 (spin) | 500 | Y2Cu3V4O16 | 11.630 | 62 | −48384.66262 | 8.2449 9.1456 | −0.417 | 0.0007 |
| Our DFT code | r2scan+rvv10 (spin) | 500 | Y2Cu3V4O16 | 11.630 | 62 | −48384.65603 | 8.2341 9.1514 | −0.406 | 0.0004 |
| Our DFT code | r2scan+rvv10 (spin) | 500 | Y2Cu3V4O16 | 11.630 | 62 | −48384.66506 | 8.2358 9.1343 | −0.493 | 0.0018 |
| Our DFT code | r2scan+rvv10 (spin) | 500 | Y2Cu3V4O16 | 11.627 | 62 | −48384.67144 | 8.2469 9.1485 | −0.449 | 0.0007 |
| Our DFT code | r2scan+rvv10 (spin) | 500 | Y2Cu3V4O16 | 11.757 | 62 | −48384.49450 | 8.0636 8.9615 | −1.633 | 0.0013 |
| Our DFT code | r2scan+rvv10 (spin) | 500 | Y2Cu3V4O16 | 11.769 | 62 | −48384.49469 | 8.0472 8.9467 | −1.746 | 0.0022 |
| Our DFT code | r2scan+rvv10 (spin) | 500 | Y2Cu3V4O16 | 11.941 | 62 | −48383.96351 | 7.8230 8.7118 | −3.032 | 0.0089 |
| Our DFT code | r2scan+rvv10 (spin) | 500 | Y2Cu3V4O16 | 11.966 | 62 | −48383.96444 | 7.7873 8.6798 | −3.262 | 0.0063 |
| Our DFT code | r2scan+rvv10 (spin) | 500 | Y2Cu3V4O16 | 12.147 | 62 | −48383.18925 | 7.4813 8.5442 | −3.616 | 0.0064 |
| Our DFT code | r2scan+rvv10 (spin) | 500 | Y2Cu3V4O16 | 12.198 | 31 | −48383.19507 | 7.4100 8.4803 | −4.045 | 0.0104 |
| Our DFT code | r2scan+rvv10 (spin) | 500 | Y2Cu3V4O16 | 12.416 | 31 | −48382.70007 | 7.1910 8.4825 | −4.341 | 0.0115 |
| Our DFT code | r2scan+rvv10 (spin) | 500 | Y2Cu3V4O16 | 12.329 | 31 | −48383.00629 | 7.2601 8.5417 | −1.879 | 0.0113 |
| Our DFT code | r2scan+rvv10 (spin) | 500 | Y2Cu3V4O16 | 12.331 | 31 | −48383.17065 | 7.2583 8.5345 | −1.102 | 0.0038 |
| Our DFT code | r2scan+rvv10 (spin) | 500 | Y2Cu3V4O16 | 12.364 | 31 | −48383.19141 | 7.2040 8.5020 | −1.224 | 0.0107 |
| Our DFT code | r2scan+rvv10 (spin) | 500 | Y2Cu3V4O16 | 12.369 | 31 | −48383.19200 | 7.1964 8.4935 | −1.269 | 0.0063 |
| Our DFT code | r2scan+rvv10 (spin) | 500 | Y2Cu3V4O16 | 12.084 | 62 | −48383.59849 | 7.5943 8.5592 | −3.766 | 0.0091 |
| Our DFT code | r2scan+rvv10 (spin) | 500 | Y2Cu3V4O16 | 12.309 | 31 | −48382.78626 | 7.2923 8.3899 | −4.266 | 0.0103 |
| Our DFT code | r2scan+rvv10 (spin) | 500 | Y2Cu3V4O16 | 12.297 | 31 | −48383.01841 | 7.3697 8.5649 | −4.009 | 0.0077 |
| Our DFT code | r2scan+rvv10 (spin) | 500 | Y2Cu3V4O16 | 12.222 | 31 | −48383.22800 | 7.4750 8.6791 | −1.404 | 0.0098 |
| Our DFT code | r2scan+rvv10 (spin) | 500 | Y2Cu3V4O16 | 12.293 | 31 | −48383.37859 | 7.4216 8.5626 | −0.906 | 0.0099 |
| Our DFT code | r2scan+rvv10 (spin) | 500 | Y2Cu3V4O16 | 12.411 | 31 | −48383.45533 | 7.2953 8.4134 | −0.999 | 0.0038 |
| Our DFT code | r2scan+rvv10 (spin) | 500 | Y2Cu3V4O16 | 12.522 | 31 | −48383.47806 | 7.1656 8.2794 | −1.619 | 0.0128 |
| Our DFT code | r2scan+rvv10 (spin) | 500 | Y2Cu3V4O16 | 12.606 | 31 | −48383.48220 | 7.0702 8.1804 | −2.178 | 0.0062 |
| Our DFT code | r2scan+rvv10 (spin) | 500 | Y2Cu3V4O16 | 12.603 | 31 | −48383.48191 | 7.0725 8.1836 | −2.153 | 0.0053 |
| Our DFT code | r2scan+rvv10 (spin) | 500 | Y2Cu3V4O16 | 12.142 | 62 | −48383.39981 | 7.4923 8.5197 | −3.930 | 0.0103 |
| Our DFT code | r2scan+rvv10 (spin) | 500 | Y2Cu3V4O16 | 12.254 | 31 | −48382.98898 | 7.3488 8.4389 | −4.143 | 0.0117 |
| Our DFT code | r2scan+rvv10 (spin) | 500 | Y2Cu3V4O16 | 12.256 | 31 | −48382.99145 | 7.3512 8.4305 | −4.096 | 0.0104 |
| Our DFT code | r2scan+rvv10 (spin) | 500 | Y2Cu3V4O16 | 12.249 | 31 | −48383.19841 | 7.4256 8.5898 | −3.919 | 0.0117 |
| Our DFT code | r2scan+rvv10 (spin) | 500 | Y2Cu3V4O16 | 12.186 | 31 | −48383.38622 | 7.5229 8.6936 | −1.722 | 0.0110 |
| Our DFT code | r2scan+rvv10 (spin) | 500 | Y2Cu3V4O16 | 12.269 | 31 | −48383.50327 | 7.4477 8.5741 | −1.082 | 0.0069 |
| Our DFT code | r2scan+rvv10 (spin) | 500 | Y2Cu3V4O16 | 12.406 | 31 | −48383.56876 | 7.3029 8.4001 | −1.136 | 0.0032 |
| Our DFT code | r2scan+rvv10 (spin) | 500 | Y2Cu3V4O16 | 12.492 | 31 | −48383.58388 | 7.2035 8.2947 | −1.634 | 0.0103 |
| Our DFT code | r2scan+rvv10 (spin) | 500 | Y2Cu3V4O16 | 12.557 | 31 | −48383.58577 | 7.1278 8.2148 | −2.087 | 0.0065 |
| Our DFT code | r2scan+rvv10 (spin) | 500 | Y2Cu3V4O16 | 12.552 | 31 | −48383.58625 | 7.1336 8.2206 | −2.043 | 0.0038 |

Further known sources of error: the choice of spin order or orbital filling.
